# Self-consistent phonons for S1: K4CrIr2O8

Its self-consistent runs, the preliminary ones and those for corrections included. Energies and band edges depend on the cutoff and k-points, and different programs and functionals share no zero. A gap that is reported also takes in k-points off these meshes
| Program | Functional | Cutoff (eV) | Cell | Å³/atom | k-points | Energy (eV) | Band edges on its mesh (eV) | Pressure (GPa) | Largest force (eV/Å) |
| --- | --- | --- | --- | --- | --- | --- | --- | --- | --- |
| Our DFT code | r2scan+rvv10 (spin) | 500 | K8Cr2Ir4O16 | 17.651 | 13 | −75978.69231 |  | −0.274 | 0.7822 |
| Our DFT code | r2scan+rvv10 (spin) | 500 | K8Cr2Ir4O16 | 17.586 | 20 | −75978.71454 | 6.6844 7.1002 | 0.001 | 0.0066 |
| Our DFT code | r2scan+rvv10 (spin) | 500 | K8Cr2Ir4O16 | 17.586 | 68 | −75978.71456 | 6.6845 7.1001 | 0.001 | 0.0066 |
| Our DFT code | r2scan+rvv10 (spin) | 500 | K8Cr2Ir4O16 | 17.586 | 37 | −75978.71459 | 6.6813 7.1014 | 0.001 | 0.0066 |
| Our DFT code | r2scan+rvv10 (spin) | 500 | K8Cr2Ir4O16 | 17.586 | 23 | −75978.71410 | 6.6838 7.1017 | 0.002 | 0.0066 |
| Our DFT code | r2scan+rvv10 (spin) | 500 | K8Cr2Ir4O16 | 17.449 | 23 | −75977.50850 |  | 0.004 | 3.7446 |
| Our DFT code | r2scan+rvv10 (spin) | 500 | K8Cr2Ir4O16 | 17.449 | 23 | −75977.72334 |  | 0.207 | 4.0820 |
| Our DFT code | r2scan+rvv10 (spin) | 500 | K8Cr2Ir4O16 | 17.449 | 23 | −75977.69374 |  | −1.021 | 2.4151 |
| Our DFT code | r2scan+rvv10 (spin) | 500 | K8Cr2Ir4O16 | 17.449 | 23 | −75977.33497 | 6.9591 7.3825 | 2.510 | 5.8900 |
| Our DFT code | r2scan+rvv10 (spin) | 500 | K8Cr2Ir4O16 | 17.449 | 23 | −75977.73319 | 6.8092 7.2278 | 0.717 | 2.7366 |
| Our DFT code | r2scan+rvv10 (spin) | 500 | K8Cr2Ir4O16 | 17.449 | 23 | −75977.82597 | 6.6883 7.2504 | 0.288 | 3.2498 |
| Our DFT code | r2scan+rvv10 (spin) | 500 | K8Cr2Ir4O16 | 17.449 | 23 | −75977.44545 |  | 1.301 | 4.4808 |
| Our DFT code | r2scan+rvv10 (spin) | 500 | K8Cr2Ir4O16 | 17.449 | 23 | −75977.52453 |  | −0.999 | 3.3944 |
| Our DFT code | r2scan+rvv10 (spin) | 500 | K8Cr2Ir4O16 | 17.449 | 23 | −75977.62551 |  | −0.940 | 3.6787 |
| Our DFT code | r2scan+rvv10 (spin) | 500 | K8Cr2Ir4O16 | 17.449 | 23 | −75977.61401 |  | −0.052 | 4.2767 |
| Our DFT code | r2scan+rvv10 (spin) | 500 | K8Cr2Ir4O16 | 17.449 | 23 | −75977.79132 | 6.7769 7.2372 | 0.112 | 3.5443 |
| Our DFT code | r2scan+rvv10 (spin) | 500 | K8Cr2Ir4O16 | 17.449 | 23 | −75977.49715 |  | −0.103 | 3.9861 |
| Our DFT code | r2scan+rvv10 (spin) | 500 | K8Cr2Ir4O16 | 17.449 | 23 | −75977.69474 |  | 0.592 | 3.4655 |
| Our DFT code | r2scan+rvv10 (spin) | 500 | K8Cr2Ir4O16 | 17.449 | 23 | −75977.72474 | 6.7106 7.1536 | −0.549 | 2.9695 |
